# Phonons of Xe in DFT: MoXeO3

Calculated with VASP (r²SCAN+rVV10) and phonopy.

## The displacements

| Run | Atom | Displacement (Å) | Energy above the undisplaced cell (meV) | Restoring force over displacement (eV/Å²) | Electronic steps |
| --- | --- | --- | --- | --- | --- |
| 1 | Xe 1 | 0.0115 0.0115 0.0115 | 0.12 | 0.573 | 9 |
| 2 | Xe 1 | −0.0115 −0.0115 −0.0115 | 0.12 | 0.573 | 9 |

## The run that the report quotes

```
DAV:   3    -0.374686994265E+03   -0.60020E-03   -0.19657E-02   168   0.393E-01    0.861E-02
DAV:   4    -0.374686851888E+03    0.14238E-03   -0.99430E-04   192   0.814E-02    0.705E-02
DAV:   5    -0.374686926711E+03   -0.74823E-04   -0.53080E-05   192   0.304E-02    0.119E-02
DAV:   6    -0.374686926086E+03    0.62456E-06   -0.63251E-07   128   0.303E-03    0.639E-03
DAV:   7    -0.374686919925E+03    0.61613E-05   -0.72794E-07   128   0.445E-03    0.498E-04
DAV:   8    -0.374686919407E+03    0.51826E-06   -0.62998E-08   128   0.125E-03    0.200E-04
DAV:   9    -0.374686919830E+03   -0.42294E-06   -0.90371E-09   128   0.401E-04
   1 F= -.37468692E+03 E0= -.37468692E+03  d E =-.880242E-15
```

```
  FREE ENERGIE OF THE ION-ELECTRON SYSTEM (eV)
  ---------------------------------------------------
  free  energy   TOTEN  =      -374.68691983 eV

  energy  without entropy=     -374.68691983  energy(sigma->0) =     -374.68691983
 POSITION                                       TOTAL-FORCE (eV/Angst)
 -----------------------------------------------------------------------------------
      0.01155      0.01155      0.01155        -0.006615     -0.006615     -0.006615
      0.00000      3.06538      3.06538         0.000088      0.001616      0.001616
      0.00000      6.13075      6.13075        -0.000049      0.000089      0.000089
      0.00000      9.19613      9.19613         0.000063      0.001505      0.001505
      3.06538      0.00000      3.06538         0.001616      0.000088      0.001616
      3.06538      3.06538      6.13075         0.001505      0.001505      0.000063
      3.06538      6.13075      9.19613        -0.000016      0.000077     -0.000015
     -3.06538      3.06538      6.13075        -0.000015     -0.000016      0.000077
      6.13075      0.00000      6.13075         0.000089     -0.000049      0.000089
      6.13075      3.06538      9.19613         0.000077     -0.000016     -0.000015
      0.00000      0.00000      6.13075         0.000089      0.000089     -0.000049
      0.00000      3.06538      9.19613         0.000077     -0.000015     -0.000016
      9.19613      0.00000      9.19613         0.001505      0.000063      0.001505
      3.06538     -3.06538      6.13075        -0.000016     -0.000015      0.000077
      3.06538      0.00000      9.19613        -0.000015      0.000077     -0.000016
      3.06538      3.06538     12.26151         0.001616      0.001616      0.000088
 -----------------------------------------------------------------------------------
    total drift:                               -0.000916     -0.000916     -0.000916
```

## Frequencies at the wave vectors that the supercell holds, in THz

(0.000, 0.250, −0.250): 0.72 0.98 1.19

(0.000, 0.500, 0.500): 0.97 0.97 1.36

Further known sources of error: the cutoff or the Fourier grid; the mesh of k-points or wave vectors.
